# Vibrations at the zone centre, in DFT: Os5Pd3, polymorph S7

Os5Pd3 is treated as an alloy, with no charges.

Settings, polymorph S7 of Os5Pd3
Our DFT code, 500 eV, 0 K, no spin or spin–orbit coupling; structure and forces: r²SCAN+rVV10
occupations: Gaussian smearing of 0.1 eV; no gap in r²SCAN+rVV10 on the 15×15×1 k-mesh
error bars cover: k-mesh, cutoff, step and force noise; never the functional's error or temperature
not calculated: wave vectors other than Γ, anharmonicity

Optical modes at Γ, polymorph S7 of Os5Pd3: R-3m, 16 atoms, 14.22 Å³/atom
modes: 45; imaginary: 0; noise floor of the force constants, for the lowest mode: 14 cm⁻¹
total energy at rest: -9740.7657 eV/atom, comparable only within one build of our DFT code
Raman active: 8A1g + 8Eg; infrared active: 7A2u + 7Eu; silent: none
mode  cm⁻¹         symmetry  kinetic energy; motion
1     21.9 ± 4.0   Eu        Pd 79%, Os 21%
2     27.0         Eg        Os 72%, Pd 28%
29    227.4        A2u       Os 93%
30    230.8 ± 2.5  A1g       Os 96%

The learned potential's modes at Γ less DFT's, paired in order, polymorph S7 of Os5Pd3
mean: -0.0 cm⁻¹; root mean square: 2.7; largest in size: 6.9
the potential's lowest: 24 cm⁻¹; its highest: 227

Wall time and hardware
Our DFT code, r²SCAN+rVV10, a relaxation of the cell and the atoms: 16 atoms (R-3m at rest), 15×15×1 k-points, 500 eV, 5 s on one NVIDIA H100 GPU
Our DFT code, r²SCAN+rVV10, the forces and stress at rest: 16 atoms (R-3m at rest), 15×15×1 k-points, 500 eV, 3 s on one NVIDIA H100 GPU
Our DFT code, r²SCAN+rVV10, the forces of a displaced cell: 16 atoms (R-3m at rest), 15×15×1 k-points, 500 eV, 4 s (median of 16 runs) on one NVIDIA H100 GPU
Our DFT code, r²SCAN+rVV10, the forces of a frozen mode: 16 atoms (R-3m at rest), 15×15×1 k-points, 500 eV, 4 s (median of 4 runs) on one NVIDIA H100 GPU
Our DFT code, r²SCAN+rVV10, the forces of a frozen mode: 16 atoms (R-3m at rest), 22×22×2 k-points, 500 eV, 8 s (median of 4 runs) on one NVIDIA H100 GPU
Our DFT code, r²SCAN+rVV10, the forces of a frozen mode: 16 atoms (R-3m at rest), 15×15×1 k-points, 650 eV, 4 s (median of 4 runs) on one NVIDIA H100 GPU
